# A shear to the peak of the stress for F1-1: Rb3Li2Tl2Ag2Sb9O27

Its self-consistent runs, the preliminary ones and those for corrections included. Energies and band edges depend on the cutoff and k-points, and different programs and functionals share no zero. A gap that is reported also takes in k-points off these meshes
| Program | Functional | Cutoff (eV) | Cell | Å³/atom | k-points | Energy (eV) | Band edges on its mesh (eV) | Pressure (GPa) | Largest force (eV/Å) |
| --- | --- | --- | --- | --- | --- | --- | --- | --- | --- |
| Our DFT code | r2scan+rvv10 | 500 | Rb3Li2Tl2Ag2Sb9O27 | 14.194 | 10 | −122169.91824 | 7.8963 9.5594 | −0.005 | 0.0036 |
| Our DFT code | r2scan+rvv10 | 500 | Rb3Li2Tl2Ag2Sb9O27 | 14.194 | 38 | −122169.91853 | 7.8962 9.5594 | −0.005 | 0.0036 |
| Our DFT code | r2scan+rvv10 | 500 | Rb3Li2Tl2Ag2Sb9O27 | 14.194 | 19 | −122169.91057 | 7.8973 9.5613 | 0.004 | 0.0014 |
| Our DFT code | r2scan+rvv10 | 500 | Rb3Li2Tl2Ag2Sb9O27 | 14.336 | 19 | −122169.86453 | 7.6923 9.3491 | −1.145 | 0.0019 |
| Our DFT code | r2scan+rvv10 | 500 | Rb3Li2Tl2Ag2Sb9O27 | 14.336 | 19 | −122169.85840 | 7.7671 9.3322 | −1.162 | 0.0015 |
| Our DFT code | r2scan+rvv10 | 500 | Rb3Li2Tl2Ag2Sb9O27 | 14.336 | 19 | −122169.89229 | 7.7005 9.4087 | −0.566 | 0.0008 |
| Our DFT code | r2scan+rvv10 | 500 | Rb3Li2Tl2Ag2Sb9O27 | 14.194 | 19 | −122169.89176 | 7.9254 9.5506 | 0.015 | 0.0015 |
| Our DFT code | r2scan+rvv10 | 500 | Rb3Li2Tl2Ag2Sb9O27 | 14.194 | 19 | −122169.91200 | 7.9096 9.5618 | 0.022 | 0.0004 |
| Our DFT code | r2scan+rvv10 | 500 | Rb3Li2Tl2Ag2Sb9O27 | 14.198 | 19 | −122169.91206 | 7.9030 9.5577 | 0.003 | 0.0006 |
| Our DFT code | r2scan+rvv10 | 500 | Rb3Li2Tl2Ag2Sb9O27 | 14.209 | 19 | −122169.81769 | 7.8938 9.5575 | 0.099 | 0.0019 |
| Our DFT code | r2scan+rvv10 | 500 | Rb3Li2Tl2Ag2Sb9O27 | 14.234 | 19 | −122169.81849 | 7.8625 9.5296 | −0.005 | 0.0015 |
| Our DFT code | r2scan+rvv10 | 500 | Rb3Li2Tl2Ag2Sb9O27 | 14.283 | 19 | −122169.54762 | 7.7491 9.5029 | 0.140 | 0.0009 |
| Our DFT code | r2scan+rvv10 | 500 | Rb3Li2Tl2Ag2Sb9O27 | 14.318 | 19 | −122169.55065 | 7.7038 9.4629 | −0.005 | 0.0017 |
| Our DFT code | r2scan+rvv10 | 500 | Rb3Li2Tl2Ag2Sb9O27 | 14.316 | 19 | −122169.55069 | 7.7056 9.4642 | −0.002 | 0.0003 |
| Our DFT code | r2scan+rvv10 | 500 | Rb3Li2Tl2Ag2Sb9O27 | 14.398 | 19 | −122169.17149 | 7.5063 9.3994 | 0.113 | 0.0013 |
| Our DFT code | r2scan+rvv10 | 500 | Rb3Li2Tl2Ag2Sb9O27 | 14.432 | 19 | −122169.17615 | 7.4533 9.3562 | −0.037 | 0.0016 |
| Our DFT code | r2scan+rvv10 | 500 | Rb3Li2Tl2Ag2Sb9O27 | 14.424 | 19 | −122169.17648 | 7.4620 9.3634 | −0.015 | 0.0007 |
| Our DFT code | r2scan+rvv10 | 500 | Rb3Li2Tl2Ag2Sb9O27 | 14.415 | 19 | −122169.17657 | 7.4688 9.3691 | 0.002 | 0.0011 |
| Our DFT code | r2scan+rvv10 | 500 | Rb3Li2Tl2Ag2Sb9O27 | 14.515 | 19 | −122168.74573 | 7.1985 9.2405 | −0.171 | 0.0010 |
| Our DFT code | r2scan+rvv10 | 500 | Rb3Li2Tl2Ag2Sb9O27 | 14.475 | 19 | −122168.74868 | 7.2235 9.2684 | −0.087 | 0.0011 |
| Our DFT code | r2scan+rvv10 | 500 | Rb3Li2Tl2Ag2Sb9O27 | 14.385 | 19 | −122168.76690 | 7.2498 9.3074 | −0.019 | 0.0011 |
| Our DFT code | r2scan+rvv10 | 500 | Rb3Li2Tl2Ag2Sb9O27 | 14.300 | 19 | −122168.81087 | 7.3082 9.3555 | 0.061 | 0.0017 |
| Our DFT code | r2scan+rvv10 | 500 | Rb3Li2Tl2Ag2Sb9O27 | 14.214 | 19 | −122168.95973 | 7.4616 9.4786 | 0.791 | 0.0010 |
| Our DFT code | r2scan+rvv10 | 500 | Rb3Li2Tl2Ag2Sb9O27 | 14.129 | 19 | −122169.08834 | 7.6449 9.5721 | 1.072 | 0.0020 |
| Our DFT code | r2scan+rvv10 | 500 | Rb3Li2Tl2Ag2Sb9O27 | 14.136 | 19 | −122169.22092 | 7.7284 9.5600 | 0.917 | 0.0009 |
| Our DFT code | r2scan+rvv10 | 500 | Rb3Li2Tl2Ag2Sb9O27 | 14.175 | 19 | −122169.33115 | 7.7572 9.5170 | 0.713 | 0.0007 |
| Our DFT code | r2scan+rvv10 | 500 | Rb3Li2Tl2Ag2Sb9O27 | 14.248 | 19 | −122169.41024 | 7.7221 9.4384 | 0.405 | 0.0007 |
| Our DFT code | r2scan+rvv10 | 500 | Rb3Li2Tl2Ag2Sb9O27 | 14.324 | 19 | −122169.44831 | 7.6642 9.3582 | 0.124 | 0.0010 |
| Our DFT code | r2scan+rvv10 | 500 | Rb3Li2Tl2Ag2Sb9O27 | 14.356 | 19 | −122169.45248 | 7.6348 9.3239 | 0.004 | 0.0009 |
| Our DFT code | r2scan+rvv10 | 500 | Rb3Li2Tl2Ag2Sb9O27 | 14.357 | 19 | −122169.45249 | 7.6346 9.3230 | 0.002 | 0.0018 |
| Our DFT code | r2scan+rvv10 | 500 | Rb3Li2Tl2Ag2Sb9O27 | 14.366 | 19 | −122169.37237 | 7.5940 9.4198 | 0.008 | 0.0018 |
| Our DFT code | r2scan+rvv10 | 500 | Rb3Li2Tl2Ag2Sb9O27 | 14.465 | 19 | −122168.96821 | 7.3316 9.3087 | −0.052 | 0.0011 |
| Our DFT code | r2scan+rvv10 | 500 | Rb3Li2Tl2Ag2Sb9O27 | 14.452 | 19 | −122168.96871 | 7.3404 9.3181 | −0.016 | 0.0023 |
| Our DFT code | r2scan+rvv10 | 500 | Rb3Li2Tl2Ag2Sb9O27 | 14.438 | 19 | −122168.96887 | 7.3460 9.3251 | −0.000 | 0.0014 |
| Our DFT code | r2scan+rvv10 | 500 | Rb3Li2Tl2Ag2Sb9O27 | 14.431 | 19 | −122168.96901 | 7.3487 9.3281 | 0.002 | 0.0009 |
| Our DFT code | r2scan+rvv10 | 500 | Rb3Li2Tl2Ag2Sb9O27 | 14.423 | 19 | −122169.07405 | 7.4119 9.3508 | 0.022 | 0.0006 |
| Our DFT code | r2scan+rvv10 | 500 | Rb3Li2Tl2Ag2Sb9O27 | 14.430 | 19 | −122169.07419 | 7.4069 9.3459 | 0.003 | 0.0013 |
| Our DFT code | r2scan+rvv10 | 500 | Rb3Li2Tl2Ag2Sb9O27 | 14.439 | 19 | −122168.86235 | 7.2842 9.3013 | −0.062 | 0.0018 |
| Our DFT code | r2scan+rvv10 | 500 | Rb3Li2Tl2Ag2Sb9O27 | 14.367 | 19 | −122168.88098 | 7.2956 9.3238 | −0.132 | 0.0010 |
| Our DFT code | r2scan+rvv10 | 500 | Rb3Li2Tl2Ag2Sb9O27 | 14.297 | 19 | −122168.91800 | 7.3101 9.3420 | −0.292 | 0.0012 |
| Our DFT code | r2scan+rvv10 | 500 | Rb3Li2Tl2Ag2Sb9O27 | 14.226 | 19 | −122168.95011 | 7.3385 9.3665 | −0.406 | 0.0018 |
| Our DFT code | r2scan+rvv10 | 500 | Rb3Li2Tl2Ag2Sb9O27 | 14.117 | 19 | −122168.96964 | 7.4415 9.4458 | −0.236 | 0.0006 |
| Our DFT code | r2scan+rvv10 | 500 | Rb3Li2Tl2Ag2Sb9O27 | 14.063 | 19 | −122168.97280 | 7.5045 9.5019 | 0.002 | 0.0011 |
| Our DFT code | r2scan+rvv10 | 500 | Rb3Li2Tl2Ag2Sb9O27 | 14.068 | 19 | −122168.97330 | 7.4994 9.4986 | −0.000 | 0.0009 |
